# The study of a defect in HSE06 for S1: Na5SbO

Its self-consistent runs, the preliminary ones and those for corrections included. Energies and band edges depend on the cutoff and k-points, and different programs and functionals share no zero. A gap that is reported also takes in k-points off these meshes
| Program | Functional | Cutoff (eV) | Cell | Å³/atom | k-points | Energy (eV) | Band edges on its mesh (eV) | Pressure (GPa) | Largest force (eV/Å) |
| --- | --- | --- | --- | --- | --- | --- | --- | --- | --- |
| Our DFT code | r2scan+rvv10 | 500 | Na20Sb4O4 | 21.218 | 8 | −58040.26262 | 4.0935 5.4451 | 0.156 | 0.0263 |
| Our DFT code | r2scan+rvv10 | 500 | Na20Sb4O4 | 21.327 | 8 | −58040.27099 | 4.0509 5.3952 | 0.001 | 0.0063 |
| Our DFT code | r2scan+rvv10 | 500 | Na20Sb4O4 | 21.327 | 22 | −58040.27802 | 4.0499 5.3948 | 0.005 | 0.0061 |
| Our DFT code | r2scan (the frozen core as stored) | 500 | Na20Sb4O4 | 21.327 | 8 | −58057.98421 | 4.0734 5.4518 | 0.387 | 0.0066 |
| Our DFT code | r2scan (the frozen core as stored) | 500 | Na20Sb4O4 | 21.327 | 22 | −58057.99091 | 4.0725 5.4514 | 0.391 | 0.0066 |
| Our DFT code | r2scan (the frozen core as stored) | 500 | Na20Sb4O4 | 21.327 | 22 | −58057.99091 | 4.0725 5.4514 |  |  |
| Our DFT code | hse06 (the frozen core as stored) | 500 | Na20Sb4O4 | 21.327 | 6 | −57966.96697 | 3.8461 5.3072 |  |  |
| Our DFT code | r2scan (the frozen core as stored) | 500 | Na20Sb4O4 | 21.327 | 16 | −58057.98980 | 4.0726 5.4515 | 0.390 | 0.0065 |
| VASP | r2scan | 420 | Na20Sb4O4 | 21.327 | 16 | −223.58425 |  | −0.239 | 0.0337 |
| VASP | r2scan+rvv10 | 420 | Na20Sb4O4 | 21.327 | 16 | −216.66300 |  | −0.625 | 0.0356 |
| Our DFT code | r2scan | 500 | Na20Sb4O4 | 21.327 | 8 | −58057.98404 | 4.0733 5.4522 | 0.390 | 0.0069 |
| Our DFT code | r2scan | 500 | Na20Sb4O4 | 21.327 | 22 | −58057.99074 | 4.0724 5.4518 | 0.393 | 0.0068 |
| Our DFT code | r2scan | 500 | Na20Sb4O4 | 21.327 | 8 | −58057.98404 | 4.0733 5.4522 |  |  |
| Our DFT code | r2scan | 500 | Na20Sb4O4 | 21.327 | 20 | −58057.98962 | 4.0726 5.4519 |  |  |

Its other runs
| Program | Run | Functional | Cutoff or basis | Atoms | k-mesh | Charge | Energy (eV) | Levels round the gap (eV) |
| --- | --- | --- | --- | --- | --- | --- | --- | --- |
| VASP | supercell | pbesol | 300 eV | 112 | one point |  | −356.13918 | 1.937 1.988 3.660 3.860 |
| VASP | supercell | pbesol | 300 eV | 111 | one point | +2 | −352.11123 | 1.939 1.996 2.895 3.707 |
| VASP | supercell | pbesol | 300 eV | 111 | one point |  | −346.25438 | 1.962 3.028 3.675 3.822 |
| VASP | supercell | pbesol | 300 eV | 111 | one point |  | −346.25447 | 1.961 3.030 3.675 3.821 |
| VASP | supercell | pbesol | 300 eV | 111 | one point | +1 | −349.37581 | 1.974 2.679 3.672 3.817; 1.929 1.981 3.283 3.727 |
| VASP | supercell | pbesol | 300 eV | 111 | one point | +1 | −349.37553 | 1.973 2.670 3.671 3.817; 1.928 1.981 3.275 3.725 |
| VASP | supercell | pbesol | 300 eV | 111 | one point | +1 | −349.37532 | 1.975 2.669 3.671 3.817; 1.929 1.982 3.276 3.726 |
| VASP | supercell | r2scan+rvv10 | 420 eV | 112 | one point |  | −866.69235 | 1.460 1.509 3.675 3.852 |
| VASP | supercell | r2scan+rvv10 | 420 eV | 111 | one point | +2 | −860.90283 | 1.477 1.534 2.696 3.714 |
| VASP | supercell | r2scan+rvv10 | 420 eV | 111 | one point |  | −855.66060 | 1.490 2.717 3.676 3.806 |
| VASP | supercell | r2scan+rvv10 | 420 eV | 111 | one point | +1 | −858.62509 | 1.505 2.138 3.674 3.803; 1.461 1.513 3.146 3.720 |
| VASP | supercell | hse06 | 420 eV | 111 | one point | +2 | −389.99029 | 1.233 1.294 2.713 3.671 |
| VASP | supercell | hse06 | 420 eV | 112 | one point |  | −396.55976 | 1.218 1.267 3.618 3.819 |
| VASP | supercell | hse06 | 420 eV | 111 | one point | +1 | −387.69183 | 1.262 1.997 3.622 3.770; 1.220 1.272 3.148 3.686 |
| VASP | supercell | hse06 | 420 eV | 111 | one point |  | −384.83312 | 1.247 2.518 3.623 3.776 |
